# Excerpts of the magnetic runs: MnSn4HN3 (part 1 of 3)

The nominal charges in MnSn4HN3 are Mn +2, Sn +2, H -1 and N -3.

Starting structure, polymorph F2 (state F2-22), from a relaxation in r²SCAN+rVV10 that didn't meet its tolerances
atoms  volume (Å³ an atom)
54     17.722

Our DFT code, linear response in r²SCAN+U, polymorph F2, in a first state, with U in = Mn 4.0 eV, cell repeated 1×1×1
Crystal: 54 atoms, lattice volume = 956.967 Å³
Mn (atom 1 and its equivalents): n₀ = 5.2222, χ₀ = -0.0902 eV⁻¹, χ = -0.0612 eV⁻¹, U = 5.212 eV
Mn (atom 8 and its equivalents): n₀ = 5.2259, χ₀ = -0.0873 eV⁻¹, χ = -0.0627 eV⁻¹, U = 4.493 eV
Mn (atom 10 and its equivalents): n₀ = 5.2179, χ₀ = -0.1074 eV⁻¹, χ = -0.0635 eV⁻¹, U = 6.340 eV
Mn (atom 24 and its equivalents): n₀ = 5.1912, χ₀ = -0.0709 eV⁻¹, χ = -0.0549 eV⁻¹, U = 4.123 eV
Mn (atom 35 and its equivalents): n₀ = 5.2228, χ₀ = -0.0819 eV⁻¹, χ = -0.0603 eV⁻¹, U = 4.363 eV
Mn (atom 37 and its equivalents): n₀ = 5.2177, χ₀ = -0.1079 eV⁻¹, χ = -0.0634 eV⁻¹, U = 6.408 eV

Our DFT code, linear response in r²SCAN+U, polymorph F2, in the lowest state of the search below, with U in = Mn 5.16 eV, cell repeated 1×1×1
Crystal: 54 atoms, lattice volume = 956.967 Å³
Mn (atom 1 and its equivalents): n₀ = 5.2054, χ₀ = -0.0732 eV⁻¹, χ = -0.0537 eV⁻¹, U = 4.967 eV
Mn (atom 8 and its equivalents): n₀ = 5.2036, χ₀ = -0.0722 eV⁻¹, χ = -0.0548 eV⁻¹, U = 4.396 eV
Mn (atom 10 and its equivalents): n₀ = 5.2037, χ₀ = -0.0765 eV⁻¹, χ = -0.0541 eV⁻¹, U = 5.427 eV
Mn (atom 24 and its equivalents): n₀ = 5.1701, χ₀ = -0.0580 eV⁻¹, χ = -0.0470 eV⁻¹, U = 4.014 eV
Mn (atom 35 and its equivalents): n₀ = 5.2002, χ₀ = -0.0679 eV⁻¹, χ = -0.0526 eV⁻¹, U = 4.263 eV
Mn (atom 37 and its equivalents): n₀ = 5.2036, χ₀ = -0.0761 eV⁻¹, χ = -0.0538 eV⁻¹, U = 5.430 eV



Occupation-matrix control in r²SCAN+U, polymorph F2, Mn with 5 electrons: 5 of 5 starts converged (the shell has 1 high-spin filling), and the lowest 5 are listed
start                        above lowest (eV an ion)  gap (eV)  moments (μB)
↑ z2 xz yz x2-y2 xy, ↓ none  0.0000                    0.00      Mn |m| 3.98 to 4.08
↑ z2 xz yz x2-y2, ↓ z2       1.2412                    0.00      Mn |m| 2.46 to 4.06
↑ z2 xz yz x2-y2, ↓ x2-y2    1.5569                    0.00      Mn |m| 2.46 to 3.99
↑ z2 yz x2-y2, ↓ z2 x2-y2    2.3858                    0.00      Mn |m| 0.73 to 0.88
↑ z2 xz x2-y2, ↓ z2 x2-y2    2.3882                    0.00      N |m| 0.00 to 0.10 Mn |m| 0.73 to 0.87

Our DFT code, U-ramping in r²SCAN+U, polymorph F2 (some columns)
ramp step   1: up U = 0.0000 eV  F+E_penalty+E_count = -175372.74773114 eV  (n_scf = 26, accepted)
ramp step   2: up U = 0.2500 eV  F+E_penalty+E_count = -175372.33004827 eV  (n_scf = 12, accepted)
ramp step   3: up U = 0.5000 eV  F+E_penalty+E_count = -175371.92524703 eV  (n_scf = 12, accepted)
ramp step   4: up U = 1.0000 eV  F+E_penalty+E_count = -175371.15142506 eV  (n_scf = 12, accepted)
ramp step   5: up U = 1.5000 eV  F+E_penalty+E_count = -175370.42148062 eV  (n_scf = 12, accepted)
ramp step   6: up U = 2.2500 eV  F+E_penalty+E_count = -175369.40373772 eV  (n_scf = 17, accepted)
ramp step   7: up U = 3.0000 eV  F+E_penalty+E_count = -175368.47387342 eV  (n_scf = 16, accepted)
ramp step   8: up U = 3.7500 eV  F+E_penalty+E_count = -175367.62454227 eV  (n_scf = 17, accepted)
ramp step   9: up U = 4.5000 eV  F+E_penalty+E_count = -175366.84527979 eV  (n_scf = 15, accepted)
ramp step  10: up U = 5.1600 eV  F+E_penalty+E_count = -175366.20852416 eV  (n_scf = 12, accepted)

The routes to the ground state at that U, polymorph F2. Each is named for its start, which the run is free to leave. The fillings tried have the nominal charge's count of electrons, or one within an electron of it. Where none of them beat the state that the search began with, an element's lowest filling is that state's
route                          E (eV)         gap (eV)  moments (μB)
lowest of all                  -175366.50035  0.0       Mn +3.96,-3.99,-3.95,-4.08,+4.04,+3.96
each element's lowest filling  -175366.20628  0.0       Mn +3.98,+4.01,+3.98,+4.08,+4.06,+3.98
Our code's search              -175366.50035  0.0       Mn +3.96,-3.99,-3.95,-4.08,+4.04,+3.96
U-ramping                      -175366.20629  0.0       Mn +3.98,+4.01,+3.98,+4.08,+4.06,+3.98

Unlike fillings after relaxation of the cell and atoms in r²SCAN+U+D4, polymorph F2. The spin orders are calculated on filling 1
state                      atoms  volume (Å³ an atom)  space group  E (eV)         gap (eV)  moments (μB)
filling 1                  54     18.162               P1           -175373.05159  0.0       Mn +4.10,+4.15,+4.11,+4.19,+4.15,+4.11
filling 2 (stopped short)  54     17.951               P1           -175364.98312  0.0       Mn +2.52,+4.08,+2.53,+2.73,+4.10,+2.49

The primitive cell to which the supercells and wavevectors below refer, and its spins, polymorph F2
a =   6.9156   0.0076  -0.0480  (Å; length 6.916)
b =  -1.8133   8.6982  -0.1573  (Å; length 8.887)
c =  -1.4445  -3.0869  16.3706  (Å; length 16.722)
element  fractional position   moment (μB)
Mn       0.6204 0.9640 0.5023  +4.10
Mn       0.6212 0.8055 0.6807  +4.15
Mn       0.9441 0.2839 0.5041  +4.12
Mn       0.9294 0.6282 0.0540  +4.19
Mn       0.1207 0.8060 0.6788  +4.15
Mn       0.4530 0.2836 0.5044  +4.12

Collinear spin orders in r²SCAN+U, polymorph F2: the lowest 14 of 38, each against parallel spins in its own supercell (rows of the matrix on the primitive cell)
supercell    spins         above parallel (meV a primitive cell)  gap (eV)
101/011/002  uuuudududddd  -219.141                               0.00
100/010/001  uddduu        -207.730                               0.00
101/010/002  uuddddduuudu  -206.657                               0.00
101/010/002  udduuuuddduu  -203.547                               0.00
100/010/001  ududud        -203.276                               0.00
100/010/001  uduuud        -202.412                               0.00
100/010/001  uududu        -197.098                               0.00
100/010/001  uudddu        -195.802                               0.00
100/011/002  uduuuddudddu  -195.639                               0.00
100/010/001  uuuudd        -194.327                               0.00
100/010/001  uuuddd        -193.667                               0.00
101/011/002  uduudududdud  -192.169                               0.00
100/011/002  udduuuduuddd  -192.038                               0.00
100/011/002  uddduuduuudd  -191.814                               0.00

The order that is called the lowest from here on, polymorph F2
uuuudududddd in 101/011/002

Heisenberg fit, E = −Σ J s·s′ over pairs of unit spins within 8.75 Å, polymorph F2: 38 orders, rms energy 152.766 meV, rms miss of an order that is left out 9.744 meV
pair   distance (Å)  pairs a cell  J (meV)         error (meV)
Mn–Mn  3.24–3.27     2             -21.870         1.036
Mn–Mn  3.40–3.46     3             -17.953         0.703
Mn–Mn  3.52–3.52     2             -11.337         1.046
Mn–Mn  4.87–4.92     4             -1.157          0.591
Mn–Mn  5.79–5.88     5             -0.013          0.563
Mn–Mn  5.93–6.00     6             -0.294          0.402
Mn–Mn  6.86–6.92     9             -0.566          0.250
Mn–Mn  6.96–6.96     1             not determined
Mn–Mn  7.50–7.60     5             not determined
Mn–Mn  7.66–7.75     2             not determined
Mn–Mn  7.77–7.77     1             not determined
Mn–Mn  8.20–8.21     2             not determined
Mn–Mn  8.39–8.47     5             not determined
Mn–Mn  8.51–8.59     2             not determined
Mn–Mn  8.62–8.63     3             not determined

Our DFT code, HSE06, polymorph F2, the lowest order, run in supercell 101/011/002
Crystal: 108 atoms, lattice volume = 1961.484 Å³
Magnetization: -0.0000 μB (522.0000 up, 522.0000 down)
Absolute magnetization: 59.5244 μB (∫|ρ↑−ρ↓|, with the PAW one-centre terms)
E sigma→0 (E₀):  -350140.040528 eV

Our DFT code, HSE06, polymorph F2, a rival (uddduu in 100/010/001), run in supercell 101/011/002
Crystal: 108 atoms, lattice volume = 1961.484 Å³
Magnetization: -0.0005 μB (521.9997 up, 522.0003 down)
Absolute magnetization: 59.4434 μB (∫|ρ↑−ρ↓|, with the PAW one-centre terms)
E sigma→0 (E₀):  -350140.073091 eV


Classical Monte Carlo on the fitted couplings, without anisotropy, polymorph F2. Those that aren't determined keep the damped fit's own values. The order parameter m is the root of the spins' share in their strongest wavevector, and the other columns are the largest cell's. χ is from the net moment's mean square with nothing subtracted, so in a cell with a net moment it grows with the cell
T (K)  m, 288 spins  m, 1152 spins  m, 4320 spins  C (k_B a spin)  χ (μB/T a spin)  net moment / saturation  wavevector
4.68   0.571         0.443          0.364          0.75            0.0607           0.004                    0.083 0.8 0.333
5.79   0.533         0.397          0.366          0.97            0.0578           0.004                    0.083 0.8 0.333
7.68   0.542         0.461          0.322          0.89            0.0618           0.005                    0.083 0.8 0.833
10     0.408         0.346          0.295          0.98            0.0483           0.005                    0.083 0.8 0.667
12.6   0.383         0.244          0.248          0.88            0.0464           0.005                    0.083 0.8 0.333
16.7   0.377         0.230          0.154          0.98            0.0455           0.006                    0.083 0.8 0
20.7   0.352         0.219          0.133          0.94            0.0365           0.006                    0.083 0.8 0.333
27.4   0.343         0.203          0.118          0.72            0.0302           0.007                    0 0.1 0.333

Peaks in that Monte Carlo, polymorph F2
spins  peak of m's variance (K)  maximum of smoothed C (K)  its height (k_B a spin)
288    11.73                     6.21                       1.24
1152   7.59                      2                          1.04
4320   11.72                     2 (the coldest run)        1.08
peak of m's variance for 8 sets of couplings drawn from the fit's errors, each cooled through half as many temperatures, 288 spins (K): 17.7, 7.74, 20.35, 14.92, 5.3, 13.06, 6.6, 11.89
their standard deviation (K): 5.4
m at the lowest temperature (2 K), from the smallest cell to the largest: 0.578, 0.464, 0.433
the largest cell's strongest wavevector at the 16 temperatures below the peak: 0.083 0.8 0.833 at 5; 0.083 0.8 0.333 at 4; 0.083 0.8 0.167 at 2; 0.083 0.8 0.5 at 2; others at 3
its highest m there: 0.433, too low to establish an order with one wavevector

The lowest order after its own relaxation in r²SCAN+U+D4, polymorph F2. A supercell has its own k-mesh, so this energy doesn't compare with the primitive cell's
state         atoms  volume (Å³ an atom)  space group  E (eV)         gap (eV)  moments (μB)
lowest order  108    18.093               P1           -350747.29298  0.0       Mn |m| 4.04 to 4.17



Our DFT code, the lowest of the runs with spin–orbit coupling, polymorph F2. Fully relativistic potentials give this energy a zero of its own.
Magnetization: |M| = 0.4918 μB,  M = (-0.0334, +0.1209, -0.4755) μB
E sigma→0 (E₀):  -350231.463894 eV
--- Hubbard shell moments (per corrected site; Tr N in electrons; μ in μ_B) ---
  shell 0 (Mn): Tr N=5.2061  μ_S=(+0.2293, -1.1728, +4.5229)  μ_L=(+0.0000, +0.0000, +0.0004)  μ=(+0.2293, -1.1728, +4.5233)
  shell 1 (Mn): Tr N=5.1917  μ_S=(+0.2302, -1.1786, +4.5443)  μ_L=(+0.0000, -0.0001, +0.0009)  μ=(+0.2302, -1.1787, +4.5452)
  shell 2 (Mn): Tr N=5.2027  μ_S=(+0.2295, -1.1739, +4.5275)  μ_L=(-0.0001, -0.0002, +0.0003)  μ=(+0.2293, -1.1742, +4.5277)
  shell 3 (Mn): Tr N=5.1527  μ_S=(+0.2338, -1.1957, +4.6107)  μ_L=(+0.0000, -0.0001, +0.0009)  μ=(+0.2338, -1.1958, +4.6116)
  shell 4 (Mn): Tr N=5.1873  μ_S=(-0.2309, +1.1820, -4.5583)  μ_L=(-0.0000, +0.0003, -0.0009)  μ=(-0.2309, +1.1823, -4.5592)
  (the other shells' lines are left out)



Starting structure, polymorph S1685, as r²SCAN+rVV10 relaxed it
atoms  volume (Å³ an atom)
18     19.616

Our DFT code, linear response in r²SCAN+U, polymorph S1685, in a first state, with U in = Mn 4.0 eV, cell repeated 2×2×1
Crystal: 72 atoms, lattice volume = 1412.340 Å³
Mn (atom 8 and its equivalents): n₀ = 5.2162, χ₀ = -0.1520 eV⁻¹, χ = -0.0826 eV⁻¹, U = 5.512 eV
Mn (atom 9 and its equivalents): n₀ = 5.2176, χ₀ = -0.1492 eV⁻¹, χ = -0.0816 eV⁻¹, U = 5.541 eV

Our DFT code, linear response in r²SCAN+U, polymorph S1685, in the lowest state of the search below, with U in = Mn 5.53 eV, cell repeated 2×2×1
Crystal: 72 atoms, lattice volume = 1412.340 Å³
Mn (atom 8 and its equivalents): n₀ = 5.1913, χ₀ = -0.1195 eV⁻¹, χ = -0.0708 eV⁻¹, U = 5.751 eV
Mn (atom 9 and its equivalents): n₀ = 5.1923, χ₀ = -0.1166 eV⁻¹, χ = -0.0700 eV⁻¹, U = 5.710 eV



Occupation-matrix control in r²SCAN+U, polymorph S1685, Mn with 5 electrons: 5 of 5 starts converged (the shell has 1 high-spin filling), and the lowest 5 are listed
start                        above lowest (eV an ion)  gap (eV)  moments (μB)
↑ z2 xz yz x2-y2 xy, ↓ none  0.0000                    0.00      N |m| 0.00 to 0.24 Mn +3.85,+3.87
↑ z2 yz x2-y2 xy, ↓ z2       0.0000                    0.00      N |m| 0.00 to 0.24 Mn +3.85,+3.87
↑ z2 yz x2-y2 xy, ↓ x2-y2    0.0000                    0.00      N |m| 0.00 to 0.24 Mn +3.85,+3.87
↑ z2 x2-y2 xy, ↓ z2 x2-y2    2.2179                    0.00      N |m| 0.00 to 0.10 Mn +1.02,+0.99
↑ z2 yz x2-y2, ↓ z2 x2-y2    2.2517                    0.00      Mn +1.04,+0.96

Our DFT code, U-ramping in r²SCAN+U, polymorph S1685 (some columns)
ramp step   1: up U = 0.0000 eV  F+E_penalty+E_count = -58457.01423298 eV  (n_scf = 35, accepted)
ramp step   2: up U = 0.2500 eV  F+E_penalty+E_count = -58456.80969005 eV  (n_scf = 12, accepted)
ramp step   3: up U = 0.5000 eV  F+E_penalty+E_count = -58456.61131063 eV  (n_scf = 12, accepted)
ramp step   4: up U = 1.0000 eV  F+E_penalty+E_count = -58456.23200289 eV  (n_scf = 13, accepted)
ramp step   5: up U = 1.5000 eV  F+E_penalty+E_count = -58455.87439160 eV  (n_scf = 13, accepted)
ramp step   6: up U = 2.2500 eV  F+E_penalty+E_count = -58455.37494084 eV  (n_scf = 13, accepted)
ramp step   7: up U = 3.0000 eV  F+E_penalty+E_count = -58454.91544422 eV  (n_scf = 13, accepted)
ramp step   8: up U = 3.7500 eV  F+E_penalty+E_count = -58454.49167416 eV  (n_scf = 13, accepted)
ramp step   9: up U = 4.5000 eV  F+E_penalty+E_count = -58454.10006485 eV  (n_scf = 13, accepted)
ramp step  10: up U = 5.2500 eV  F+E_penalty+E_count = -58453.73780462 eV  (n_scf = 13, accepted)
ramp step  11: up U = 5.5300 eV  F+E_penalty+E_count = -58453.60973163 eV  (n_scf = 12, accepted)

The routes to the ground state at that U, polymorph S1685. Each is named for its start, which the run is free to leave. The fillings tried have the nominal charge's count of electrons, or one within an electron of it. Where none of them beat the state that the search began with, an element's lowest filling is that state's
route                          E (eV)        gap (eV)  moments (μB)
lowest of all                  -58453.60529  0.0       N +0.00,+0.00,-0.23,+0.00,+0.00,-0.24 Mn +3.85,+3.87
each element's lowest filling  -58453.60528  0.0       N +0.00,+0.00,-0.23,+0.00,+0.00,-0.24 Mn +3.85,+3.87
Our code's search              -58453.60526  0.0       N +0.00,+0.00,-0.23,+0.00,+0.00,-0.24 Mn +3.85,+3.87
U-ramping                      -58453.60527  0.0       N +0.00,+0.00,-0.23,+0.00,+0.00,-0.24 Mn +3.85,+3.87

The state that goes on, after relaxation of the cell and atoms in r²SCAN+U+D4, polymorph S1685
state      atoms  volume (Å³ an atom)  space group  E (eV)        gap (eV)  moments (μB)
filling 1  18     21.049               P1           -58455.72085  0.0       N +0.00,+0.00,-0.14,+0.00,+0.00,-0.14 Mn +4.05,+4.06

The primitive cell to which the supercells and wavevectors below refer, and its spins, polymorph S1685
a =   3.2916  -0.0054  -0.0195  (Å; length 3.292)
b =  -0.0079   5.9423  -0.0204  (Å; length 5.942)
c =   1.4888   2.7802  19.3522  (Å; length 19.608)
element  fractional position   moment (μB)
Mn       0.2368 0.8819 0.4998  +4.05
Mn       0.7432 0.3756 0.4997  +4.06

Collinear spin orders in r²SCAN+U, polymorph S1685: the lowest 14 of 54, each against parallel spins in its own supercell (rows of the matrix on the primitive cell)
supercell    spins     above parallel (meV a primitive cell)  gap (eV)
102/012/004  uuuuuudd  0.618                                  0.00
101/011/002  uudd      1.307                                  0.00
102/012/004  uuuduudu  2.541                                  0.00
101/011/002  uddu      5.061                                  0.00
101/012/003  uuuudd    9.783                                  0.00
100/011/003  uuuddu    10.002                                 0.00
100/010/004  uuuuuuud  12.034                                 0.00
100/011/003  uuuddd    12.119                                 0.00
101/011/003  uuuddu    12.514                                 0.00
101/012/003  uuuddu    18.682                                 0.00
101/011/003  uuuudd    19.200                                 0.00
100/011/003  ududdu    21.353                                 0.00
100/012/004  uuuuuudd  25.621                                 0.00
101/012/003  ududdu    31.234                                 0.00

The order that is called the lowest from here on, polymorph S1685
uu in 100/010/001

Heisenberg fit, E = −Σ J s·s′ over pairs of unit spins within 13.5 Å, polymorph S1685: 54 orders, rms energy 54.172 meV, rms miss of an order that is left out 20.281 meV
pair   distance (Å)  pairs a cell  J (meV)         error (meV)
Mn–Mn  3.29–3.29     2             0.639           2.167
Mn–Mn  3.36–3.37     2             2.002           2.741
Mn–Mn  3.42–3.44     2             8.029           2.753
Mn–Mn  5.73–5.76     3             0.442           1.886
Mn–Mn  5.81–5.81     1             -0.710          3.726
Mn–Mn  5.94–5.94     2             -2.872          1.983
Mn–Mn  6.58–6.58     2             5.516           1.560
Mn–Mn  6.78–6.80     4             4.963           1.322
Mn–Mn  8.72–8.75     3             not determined
Mn–Mn  8.79–8.79     1             not determined
Mn–Mn  8.86–8.88     4             not determined
Mn–Mn  9.03–9.03     2             not determined
Mn–Mn  9.09–9.11     2             not determined
Mn–Mn  9.87–9.88     2             not determined
Mn–Mn  10.15–10.20   3             not determined
Mn–Mn  10.25–10.25   1             not determined
Mn–Mn  11.51–11.54   4             not determined
Mn–Mn  11.88–11.90   5             not determined
Mn–Mn  11.94–11.94   1             not determined
Mn–Mn  12.10–12.13   3             not determined
Mn–Mn  12.19–12.19   1             not determined
Mn–Mn  12.32–12.34   4             not determined
Mn–Mn  13.17–13.17   2             not determined

Our DFT code, HSE06, polymorph S1685, the lowest order, run in supercell 102/012/004
Crystal: 72 atoms, lattice volume = 1515.517 Å³
Magnetization: 36.0000 μB (366.0000 up, 330.0000 down)
Absolute magnetization: 39.9117 μB (∫|ρ↑−ρ↓|, with the PAW one-centre terms)
E sigma→0 (E₀):  -233422.189724 eV

Our DFT code, HSE06, polymorph S1685, a rival (uuuuuudd in 102/012/004), run in supercell 102/012/004
Crystal: 72 atoms, lattice volume = 1515.517 Å³
Magnetization: 17.9984 μB (356.9992 up, 339.0008 down)
Absolute magnetization: 39.6956 μB (∫|ρ↑−ρ↓|, with the PAW one-centre terms)
E sigma→0 (E₀):  -233422.481226 eV


Classical Monte Carlo on the fitted couplings, without anisotropy, polymorph S1685. Those that aren't determined keep the damped fit's own values. The order parameter m is the root of the spins' share in their strongest wavevector, and the other columns are the largest cell's. χ is from the net moment's mean square with nothing subtracted, so in a cell with a net moment it grows with the cell
T (K)  m, 384 spins  m, 1440 spins  m, 2912 spins  C (k_B a spin)  χ (μB/T a spin)  net moment / saturation  wavevector
26.4   0.850         0.662          0.718          1.15            22.2             0.229                    0 0 0.25
35     0.814         0.645          0.745          1.08            20.3             0.250                    0 0 0.5
46.5   0.780         0.621          0.571          0.94            50.3             0.462                    0 0 0.25
57.5   0.730         0.618          0.563          0.97            33.4             0.418                    0 0 0.25
76.3   0.685         0.607          0.582          1.20            9.12             0.245                    0 0 0.25
94.3   0.615         0.534          0.528          1.33            12.5             0.319                    0 0 0.25
125    0.477         0.399          0.373          2.15            3.41             0.189                    0 0 0.25
155    0.255         0.169          0.128          1.10            0.438            0.074                    0 0 0.25
205    0.183         0.110          0.082          0.35            0.082            0.037                    0 0 0.25
273    0.168         0.096          0.071          0.14            0.0368           0.028                    0 0 0.25

Peaks in that Monte Carlo, polymorph S1685
spins  peak of m's variance (K)  maximum of smoothed C (K)  its height (k_B a spin)
384    38.41                     125                        1.94
1440   19.85                     125                        2.00
2912   87.03                     125                        2.14
peak of m's variance for 8 sets of couplings drawn from the fit's errors, each cooled through half as many temperatures, 384 spins (K): 6.39, 10.8, 11.75, 21.53, 30.23, 16.61, 20.22, 11.76
their standard deviation (K): 7.62
m at the lowest temperature (2 K), from the smallest cell to the largest: 0.934, 0.736, 0.748
the largest cell's strongest wavevector at the 47 temperatures below the peak: 0 0 0.25 at 33; 0 0 0.5 at 11; 0 0 0 at 3
its highest m there: 0.872
changes of that wavevector where m > 0.7: 5.19–5.57 K, [0.0, 0.0, 0.25] to [0.0, 0.0, 0.5]; 6.41–6.88 K, [0.0, 0.0, 0.5] to [0.0, 0.0, 0.25]; 13.96–16.09 K, [0.0, 0.0, 0.25] to [0.0, 0.0, 0.0]; 16.09–19.89 K, [0.0, 0.0, 0.0] to [0.0, 0.0, 0.5]; 20.0–22.91 K, [0.0, 0.0, 0.5] to [0.0, 0.0, 0.25]; 26.4–32.64 K, [0.0, 0.0, 0.25] to [0.0, 0.0, 0.5]

The lowest order after its own relaxation in r²SCAN+U+D4, polymorph S1685
state         atoms  volume (Å³ an atom)  space group  E (eV)        gap (eV)  moments (μB)
lowest order  18     21.049               P1           -58455.72085  0.0       N +0.00,+0.00,-0.14,+0.00,+0.00,-0.14 Mn +4.05,+4.06



Our DFT code, the lowest of the runs with spin–orbit coupling, polymorph S1685. Fully relativistic potentials give this energy a zero of its own.
Magnetization: |M| = 9.3526 μB,  M = (+1.1438, +8.9467, -2.4737) μB
E sigma→0 (E₀):  -58370.047819 eV
--- Hubbard shell moments (per corrected site; Tr N in electrons; μ in μ_B) ---
  shell 0 (Mn): Tr N=5.1768  μ_S=(+0.5680, +4.4598, -1.2259)  μ_L=(+0.0002, +0.0001, +0.0003)  μ=(+0.5683, +4.4599, -1.2256)
  shell 1 (Mn): Tr N=5.1773  μ_S=(+0.5677, +4.4584, -1.2247)  μ_L=(+0.0002, -0.0034, +0.0016)  μ=(+0.5678, +4.4550, -1.2230)



Starting structure, polymorph S2103, from a relaxation in r²SCAN+rVV10 that didn't meet its tolerances
atoms  volume (Å³ an atom)
27     20.532

Our DFT code, linear response in r²SCAN+U, polymorph S2103, in a first state, with U in = Mn 4.0 eV, cell repeated 3×1×1
Crystal: 81 atoms, lattice volume = 1663.090 Å³
Mn (atom 12 and its equivalents): n₀ = 5.2452, χ₀ = -0.1157 eV⁻¹, χ = -0.0761 eV⁻¹, U = 4.501 eV
Mn (atom 13 and its equivalents): n₀ = 5.2472, χ₀ = -0.1237 eV⁻¹, χ = -0.0817 eV⁻¹, U = 4.154 eV
Mn (atom 14 and its equivalents): n₀ = 5.2773, χ₀ = -0.1424 eV⁻¹, χ = -0.0856 eV⁻¹, U = 4.652 eV

Our DFT code, linear response in r²SCAN+U, polymorph S2103, in the lowest state of the search below, with U in = Mn 4.44 eV, cell repeated 3×1×1
Crystal: 81 atoms, lattice volume = 1663.090 Å³
Mn (atom 12 and its equivalents): n₀ = 5.2349, χ₀ = -0.1065 eV⁻¹, χ = -0.0722 eV⁻¹, U = 4.458 eV
Mn (atom 13 and its equivalents): n₀ = 5.2341, χ₀ = -0.1121 eV⁻¹, χ = -0.0768 eV⁻¹, U = 4.102 eV
Mn (atom 14 and its equivalents): n₀ = 5.2649, χ₀ = -0.1302 eV⁻¹, χ = -0.0813 eV⁻¹, U = 4.611 eV



Occupation-matrix control in r²SCAN+U, polymorph S2103, Mn with 5 electrons: 5 of 5 starts converged (the shell has 1 high-spin filling), and the lowest 5 are listed
start                        above lowest (eV an ion)  gap (eV)  moments (μB)
↑ z2 xz yz x2-y2 xy, ↓ none  0.0000                    0.00      Mn |m| 3.86 to 3.96
↑ z2 xz yz xy, ↓ xz          0.0000                    0.00      Mn |m| 3.86 to 3.96
↑ z2 xz yz xy, ↓ yz          0.0000                    0.00      Mn |m| 3.86 to 3.97
↑ xz yz xy, ↓ xz yz          1.4599                    0.00      Mn |m| 0.96 to 3.86
↑ xz yz xy, ↓ xz xy          1.4599                    0.00      Mn |m| 0.96 to 3.86

Our DFT code, U-ramping in r²SCAN+U, polymorph S2103 (some columns)
ramp step   1: up U = 0.0000 eV  F+E_penalty+E_count = -87684.19384200 eV  (n_scf = 30, accepted)
ramp step   2: up U = 0.2500 eV  F+E_penalty+E_count = -87683.90223847 eV  (n_scf = 15, accepted)
ramp step   3: up U = 0.5000 eV  F+E_penalty+E_count = -87683.62383284 eV  (n_scf = 20, accepted)
ramp step   4: up U = 1.0000 eV  F+E_penalty+E_count = -87683.11328627 eV  (n_scf = 32, accepted)
ramp step   5: up U = 1.5000 eV  F+E_penalty+E_count = -87682.66882741 eV  (n_scf = 16, accepted)
ramp step   6: up U = 2.2500 eV  F+E_penalty+E_count = -87682.06215326 eV  (n_scf = 20, accepted)
ramp step   7: up U = 3.0000 eV  F+E_penalty+E_count = -87681.51442312 eV  (n_scf = 24, accepted)
ramp step   8: up U = 3.7500 eV  F+E_penalty+E_count = -87681.01993020 eV  (n_scf = 24, accepted)
ramp step   9: up U = 4.4400 eV  F+E_penalty+E_count = -87680.60501286 eV  (n_scf = 15, accepted)

The routes to the ground state at that U, polymorph S2103. Each is named for its start, which the run is free to leave. The fillings tried have the nominal charge's count of electrons, or one within an electron of it. Where none of them beat the state that the search began with, an element's lowest filling is that state's
route                          E (eV)        gap (eV)  moments (μB)
lowest of all                  -87680.60049  0.0       Mn +3.95,+3.97,+3.86
each element's lowest filling  -87680.60047  0.0       Mn +3.95,+3.96,+3.86
Our code's search              -87680.5996   0.0       Mn +3.94,-3.97,+3.85 Sn |m| 0.00 to 0.10
U-ramping                      -87680.60048  0.0       Mn +3.95,+3.97,+3.86

The state that goes on, after relaxation of the cell and atoms in r²SCAN+U+D4, polymorph S2103
state      atoms  volume (Å³ an atom)  space group  E (eV)        gap (eV)  moments (μB)
filling 1  27     21.651               P1           -87684.66595  0.0       Mn +4.06,+4.07,+4.04

The primitive cell to which the supercells and wavevectors below refer, and its spins, polymorph S2103
a =   3.1528   0.0179  -0.0188  (Å; length 3.153)
b =   1.5781  12.8244  -0.1080  (Å; length 12.922)
c =  -0.0437   5.0477  14.4298  (Å; length 15.287)
element  fractional position   moment (μB)
Mn       0.9244 0.9087 0.3312  +4.06
Mn       0.9765 0.8170 0.6162  +4.07
Mn       0.4939 0.7876 0.9888  +4.04

Collinear spin orders in r²SCAN+U, polymorph S2103: the lowest 14 of 48, each against parallel spins in its own supercell (rows of the matrix on the primitive cell)
supercell    spins   above parallel (meV a primitive cell)  gap (eV)
200/010/001  uddduu  -181.842                               0.00
110/020/001  uddduu  -181.398                               0.00
200/010/001  ududud  -181.378                               0.00
110/020/001  ududud  -180.638                               0.00
200/010/001  uuuddd  -177.979                               0.00
110/020/001  uudddu  -177.324                               0.00
200/010/001  uudddu  -174.408                               0.00
110/020/001  uuuddd  -173.355                               0.00
101/011/002  uddduu  -168.047                               0.00
101/010/002  uddduu  -167.780                               0.00
101/010/002  ududud  -164.130                               0.00
101/011/002  ududud  -163.424                               0.00
101/010/002  uuuddd  -159.448                               0.00
101/010/002  uudddu  -154.930                               0.00
